# Charges and bonding: CeV3SbF20, polymorph F2

The nominal charges in CeV3SbF20 are Ce +3, V +4, Sb +5 and F -1.

Charges and bonding of CeV3SbF20 in polymorph F2
Structure: F2-1 (P-1), 50 atoms, standing for 100% of the weight at 300 K
That share includes any other orderings that were assigned to it
Spins: collinear, with opposed sublattices, the lowest order found in this cell; U − J: V 3.7 eV, Ce 3.5 eV, as calculated in VASP for this composition (for V chosen within the range tried to match HSE06's gap; for Ce chosen within the range tried to match HSE06's moment)
Method: Bader basins of the density in r²SCAN+U with rVV10, by critic2

Bader charges (e) and basin volumes (Å³), as each element's mean (± is the change with lighter settings and to HSE06, and at least 0.01)
Ce: +2.46 ± 0.02, nominal charge +3, volume 16.1
V: +2.49 ± 0.02, nominal charge +4, volume 6.6
Sb: +3.36 ± 0.02, nominal charge +5, volume 8.4
F: -0.66 ± 0.01, nominal charge -1, volume 15.6, sites from -0.73 to -0.49
Nominal charges are assumed with the formula, for every polymorph alike, and need not be this structure's oxidation states

Hirshfeld charges (e), as each element's mean
Ce +0.60, V +0.68, Sb +0.86, F -0.18

Least density on the line between neighbours (e/Å³), as a mean, with their mean distance and the ELF there
Sb–F: 0.92 at 1.90 Å, ELF 0.33
V–F: 0.80 at 1.86 Å, ELF 0.16
Ce–F: 0.31 at 2.43 Å, ELF 0.09

Range of the smooth density's electrostatic energy at the nuclei, among each element's sites (eV; not core levels: no exchange, correlation or one-centre terms)
Ce 0.00, V 0.43, Sb 0.00, F 1.43

Moments of 0.1 μB or more, in spheres (radii V 0.76 Å, Ce 1.06 Å; the spin outside is missed, so projected moments can be larger)
Ce +0.95, -0.95; V +0.76, -0.76, +0.75, -0.75, +0.75, -0.75

Wall time and hardware
r²SCAN+rVV10+U, self-consistent (for the charges), in VASP at 600 eV, 50 atoms of F2-1 (P-1), 8 k-points, 270 bands: 2286 s on 60 CPU cores (AMD EPYC)
r²SCAN+rVV10+U, self-consistent (for the charges), in VASP at 600 eV, 50 atoms of F2-1 (P-1), 8 k-points, 260 bands: 200 s on 60 CPU cores (AMD EPYC)
r²SCAN+rVV10+U, ELF of converged orbitals (for the charges), in VASP at 600 eV, 50 atoms of F2-1 (P-1), 8 k-points, 270 bands: 15 s on 60 CPU cores (AMD EPYC)
r²SCAN+U, self-consistent (for the charges' error bars; the 2 passes that it took to settle the electrons), in VASP at 500 eV, 50 atoms of F2-1 (P-1), 2 k-points, 258 bands: 2393 s on 16 CPU cores (AMD EPYC)
HSE06, self-consistent from converged r²SCAN+U orbitals (for the charges' error bars), in VASP at 500 eV, 50 atoms of F2-1 (P-1), 2 k-points, 232 bands: 2228 s on 16 CPU cores (AMD EPYC)
Bader basins in critic2, 50 atoms of F2-1 (P-1), grid 96×144×160: 5.1 s with 16 CPU threads (AMD EPYC)
Hirshfeld charges in critic2, 50 atoms of F2-1 (P-1), grid 96×144×160: 8.4 s with 16 CPU threads (AMD EPYC)
